# Phonons of ZnTe2 in DFT: Ce2Zn3Te4F6

Calculated with VASP (r²SCAN+rVV10) and phonopy.

## The displacements

| Run | Atom | Displacement (Å) | Energy above the undisplaced cell (meV) | Restoring force over displacement (eV/Å²) | Electronic steps |
| --- | --- | --- | --- | --- | --- |
| 1 | Zn 1 | 0.0095 0.0100 0.0145 | 1.11 | 5.408 | 18 |
| 2 | Te 17 | 0.0159 0.0000 0.0121 | 1.53 | 5.880 | 15 |
| 3 | Te 17 | 0.0000 0.0162 0.0117 | 1.65 | 6.098 | 20 |
| 4 | Zn 1 | −0.0095 −0.0100 −0.0145 | 1.06 | 5.336 | 14 |
| 5 | Te 17 | −0.0159 0.0000 −0.0121 | 0.77 | 5.679 | 18 |
| 6 | Te 17 | 0.0000 −0.0162 −0.0117 | 0.85 | 6.323 | 17 |

## The run that the report quotes

```
DAV:  11    -0.957546310431E+03   -0.16645E-05   -0.49866E-05  4920   0.925E-02    0.362E-02
DAV:  12    -0.957546313589E+03   -0.31584E-05   -0.11170E-05  3192   0.298E-02    0.325E-02
DAV:  13    -0.957546315775E+03   -0.21857E-05   -0.72333E-06  3032   0.844E-02    0.260E-02
DAV:  14    -0.957546332125E+03   -0.16350E-04   -0.78381E-05  4688   0.170E-01    0.117E-02
DAV:  15    -0.957546326560E+03    0.55651E-05   -0.86197E-06  3760   0.518E-02    0.834E-03
DAV:  16    -0.957546316145E+03    0.10415E-04   -0.93020E-06  2960   0.898E-02    0.879E-03
DAV:  17    -0.957546316112E+03    0.32829E-07   -0.59050E-06  3680   0.285E-02
   1 F= -.95754632E+03 E0= -.95754632E+03  d E =-.232662E-14
```

```
  FREE ENERGIE OF THE ION-ELECTRON SYSTEM (eV)
  ---------------------------------------------------
  free  energy   TOTEN  =      -957.54631611 eV

  energy  without entropy=     -957.54631611  energy(sigma->0) =     -957.54631611
 POSITION                                       TOTAL-FORCE (eV/Angst)
 -----------------------------------------------------------------------------------
      9.51946      0.00000     -1.81453        -0.007361      0.003839      0.003632
     14.27919      0.00000     -1.81453        -0.005123     -0.002103     -0.000066
      9.51946      0.00000      5.44358        -0.005173     -0.000364     -0.000522
      4.75973      0.00000     -1.81453        -0.005380     -0.000793     -0.000012
      7.13959      5.01804      1.81453        -0.006594     -0.001452      0.003941
     11.89933      5.01804      1.81453        -0.004914     -0.000186      0.000307
      7.13959      5.01804      9.07263        -0.005156     -0.000299     -0.000692
      2.37987      5.01804      1.81453        -0.004681     -0.000412      0.001328
      9.51946      0.00000     -5.44358         0.000124      0.001096     -0.003714
      4.75973      0.00000      1.81453         0.033299     -0.022648     -0.036429
      9.51946      0.00000      1.81453         0.004035     -0.000840      0.001045
     14.27919      0.00000      1.81453         0.005017     -0.000061      0.000678
      7.13959      5.01804     -1.81453         0.004388     -0.000248      0.000542
      2.37987      5.01804      5.44358         0.005308     -0.000388     -0.001171
      7.13959      5.01804      5.44358         0.003903     -0.000659     -0.003266
     11.89933      5.01804      5.44358         0.004674     -0.000329     -0.000305
     12.70515      1.16639     -3.64077        -0.038029      0.086704      0.066329
      7.94542      1.18260      3.62905        -0.027700     -0.021226     -0.000424
     12.70515      1.18260      3.62905        -0.028168     -0.020971     -0.000423
      7.94542      1.18260     -3.62905        -0.026214     -0.021209     -0.000583
     10.32528      6.20064      0.00000        -0.027640     -0.020770     -0.000034
      5.56555      6.20064      7.25811        -0.027978     -0.021422      0.000522
     10.32528      6.20064      7.25811        -0.027747     -0.021794      0.000036
     15.08501      6.20064      7.25811        -0.027500     -0.021221     -0.000737
     13.47337      6.20064      3.62905         0.028336     -0.022255     -0.000075
      8.71364      6.20064     10.88716         0.027954     -0.019753      0.000603
      3.95391      6.20064      3.62905         0.028162     -0.022252     -0.000528
      8.71364      6.20064      3.62905         0.028388     -0.019509      0.000685
     11.09351      1.18260      0.00000         0.030498     -0.018938     -0.004924
     15.85324      1.18260     -0.00000         0.025139     -0.020528     -0.002266
      1.57405      1.18260      0.00000         0.027235     -0.021681     -0.001178
      6.33378      1.18260     -0.00000         0.025895     -0.023365      0.002105
     11.09350      8.85347      3.62905         0.000991     -0.040505     -0.008987
      6.33377      8.85347     10.88716         0.044117      0.010480     -0.000250
     11.09350      8.85347     10.88716         0.027652      0.021246     -0.000952
      6.33377      8.85347      3.62905         0.027331      0.020071     -0.000617
      8.71364      3.83544     -0.00000         0.027920      0.022027     -0.000185
     13.47337      3.83544      0.00000         0.028220      0.021123     -0.000191
      8.71364      3.83544      7.25811         0.027765      0.022091      0.000324
      3.95391      3.83544      0.00000         0.027675      0.021629     -0.000210
     10.32528      3.83544     -3.62905        -0.027595      0.018787     -0.002102
      5.56555      3.83544      3.62905        -0.027588      0.018684     -0.001763
     10.32528      3.83544      3.62905        -0.027578      0.021955      0.000259
     15.08501      3.83544      3.62905        -0.027665      0.022072      0.000155
     17.46487      8.85347      7.25811        -0.027759      0.020197     -0.000165
      3.18568      8.85347      7.25811        -0.027103      0.014804     -0.007752
      7.94541      8.85347      7.25811        -0.026102      0.021025     -0.001325
     12.70514      8.85347      7.25811        -0.027280      0.020351     -0.000642
 -----------------------------------------------------------------------------------
    total drift:                                0.000053      0.000009     -0.000050
```

## Frequencies at the wave vectors that the supercell holds, in THz

(0.000, 0.500, 0.500): 0.67 0.74 1.28 1.73 1.85 2.03 2.45 3.26 3.42 4.14 4.29 4.30 4.37 4.70 4.73 5.04 5.24 6.34

(0.500, 0.250, −0.250): 0.97 1.55 1.64 1.68 1.86 2.16 2.34 2.77 3.51 3.64 3.79 4.14 4.25 4.70 4.89 5.41 5.54 5.97

(0.250, −0.125, −0.375): 1.18 1.18 1.54 1.54 2.03 2.03 2.57 2.57 3.67 3.67 4.14 4.14 4.37 4.37 5.06 5.06 5.82 5.82

Further known sources of error: the form of the fit or interpolation; the mesh of k-points or wave vectors.
